# Phonons of ZnCl2 in DFT: Mn2Zn3Cu2Ni2Cl18

Calculated with VASP (r²SCAN+rVV10) and phonopy.

## The displacements

| Run | Atom | Displacement (Å) | Energy above the undisplaced cell (meV) | Restoring force over displacement (eV/Å²) | Electronic steps |
| --- | --- | --- | --- | --- | --- |
| 1 | Cl 1 | −0.0099 −0.0099 −0.0143 | 1.01 | 6.204 | 12 |
| 2 | Zn 33 | −0.0099 −0.0099 −0.0143 | 1.53 | 7.679 | 14 |
| 3 | Cl 1 | 0.0099 0.0099 0.0143 | 1.44 | 5.911 | 13 |
| 4 | Zn 33 | 0.0099 0.0099 0.0143 | 1.53 | 7.679 | 12 |

## The run that the report quotes

```
DAV:   6    -0.386863740124E+03   -0.69972E-03   -0.96796E-03   752   0.152E+00    0.765E-02
DAV:   7    -0.386863744403E+03   -0.42787E-05   -0.15665E-03   760   0.775E-01    0.413E-02
DAV:   8    -0.386863751306E+03   -0.69039E-05   -0.44773E-04   832   0.240E-01    0.248E-02
DAV:   9    -0.386863704629E+03    0.46677E-04   -0.18778E-04   680   0.301E-01    0.117E-02
DAV:  10    -0.386863706011E+03   -0.13815E-05   -0.42979E-05   736   0.918E-02    0.503E-03
DAV:  11    -0.386863709141E+03   -0.31308E-05   -0.60817E-06   432   0.579E-02    0.252E-03
DAV:  12    -0.386863708200E+03    0.94151E-06   -0.95858E-07   336   0.440E-02
   1 F= -.38686371E+03 E0= -.38686371E+03  d E =-.159049E-17
```

```
  FREE ENERGIE OF THE ION-ELECTRON SYSTEM (eV)
  ---------------------------------------------------
  free  energy   TOTEN  =      -386.86370820 eV

  energy  without entropy=     -386.86370820  energy(sigma->0) =     -386.86370820
 POSITION                                       TOTAL-FORCE (eV/Angst)
 -----------------------------------------------------------------------------------
    -12.80181      0.00000     -9.21738         0.064357      0.000535      0.056832
     -9.14415      0.00000     -9.21738        -0.005538     -0.000418     -0.006824
     -5.48649      0.00000     -9.21738         0.000079     -0.000400     -0.007431
     -1.82883      0.00000     -9.21738        -0.000335      0.000832     -0.000952
     -5.48649     -3.65766     -9.21738        -0.001111     -0.001746     -0.007082
     -9.14415      3.65766     -9.21738        -0.004622     -0.002145     -0.005588
     -5.48649      3.65766     -9.21738         0.003882     -0.000297     -0.004532
     -9.14415     -3.65766     -9.21738         0.001561      0.000158     -0.007326
     -7.31532     -5.48649     -6.63575         0.001081      0.000299      0.006231
    -10.97298      1.82883     -6.63575        -0.001048     -0.000189      0.006769
     -7.31532      1.82883     -6.63575        -0.000816     -0.000205      0.007623
     -3.65766      1.82883     -6.63575         0.000422      0.000310      0.007554
     -7.31532     -1.82883     -6.63575        -0.000691     -0.000165      0.007404
     -3.65766     -1.82883     -6.63575        -0.000138     -0.000258      0.007672
     -7.31532      5.48649     -6.63575         0.000856      0.000035      0.006803
    -10.97298     -1.82883     -6.63575        -0.000330      0.000164      0.006515
     -7.31532     -5.48649     -1.35137         0.000799     -0.001438      0.016707
    -10.97298      1.82883     -1.35137        -0.002198     -0.003587      0.010405
     -7.31532      1.82883     -1.35137        -0.000377     -0.006402      0.009050
     -3.65766      1.82883     -1.35137         0.000061      0.000509      0.008534
     -7.31532     -1.82883     -1.35137        -0.000383      0.000014      0.009068
     -3.65766     -1.82883     -1.35137        -0.001962     -0.001261      0.009637
     -7.31532      5.48649     -1.35137         0.001047      0.059028      0.068701
    -10.97298     -1.82883     -1.35137        -0.000138      0.004109      0.010631
    -12.80181      0.00000     -3.93300         0.000093      0.000981     -0.009815
     -9.14415      0.00000     -3.93300        -0.000229     -0.000318     -0.008586
     -5.48649      0.00000     -3.93300        -0.000280     -0.000402     -0.008241
     -1.82883      0.00000     -3.93300         0.000259      0.000733     -0.010150
     -5.48649     -3.65766     -3.93300        -0.000284     -0.000886     -0.008543
     -9.14415      3.65766     -3.93300        -0.000177     -0.000976     -0.009953
     -5.48649      3.65766     -3.93300         0.000160      0.000044     -0.009709
     -9.14415     -3.65766     -3.93300         0.000138      0.000309     -0.008370
     -7.30543     -7.30543    -10.55446        -0.077457     -0.070748     -0.112340
    -10.97298      0.00000      0.00000         0.017595     -0.000962     -0.014722
     -7.31532      0.00000      0.00000         0.002362      0.002375     -0.004198
     -3.65766      0.00000      0.00000         0.003542     -0.000928     -0.005002
     -7.31532     -3.65766      0.00000        -0.001042      0.003619     -0.005025
     -3.65766     -3.65766      0.00000         0.004683      0.004733     -0.000796
     -7.31532      3.65766      0.00000        -0.001003      0.017519     -0.014648
     -3.65766      3.65766      0.00000        -0.002509     -0.002530     -0.000787
     -5.48649     -5.48649     -5.28438         0.000652     -0.000646      0.002618
     -9.14415      1.82883     -5.28438         0.001440      0.001481      0.001419
     -5.48649      1.82883     -5.28438         0.000224      0.000905      0.001002
     -1.82883      1.82883     -5.28438        -0.002481     -0.002417      0.001738
     -5.48649     -1.82883     -5.28438         0.000847      0.000882      0.000576
     -1.82883     -1.82883     -5.28438        -0.000648      0.000604      0.002613
     -5.48649      5.48649     -5.28438        -0.001167     -0.001154      0.003503
     -9.14415     -1.82883     -5.28438         0.000823      0.000300      0.001012
 -----------------------------------------------------------------------------------
    total drift:                                0.002180      0.000710      0.003382
```

## Frequencies at the wave vectors that the supercell holds, in THz

(0.000, 0.500, 0.000): 1.29 1.29 1.87 1.87 2.06 2.06 2.79 2.79 4.62 4.62 7.80 7.80 8.01 8.01 8.45 8.45 9.49 9.49

(0.250, −0.250, 0.000): 1.41 1.61 2.30 2.40 2.62 2.78 3.14 3.29 3.90 3.98 7.58 7.69 8.19 8.27 8.70 8.89 9.14 9.49

(0.500, 0.500, 0.000): 2.18 2.18 3.15 3.15 3.45 3.45 3.50 3.50 4.35 4.35 8.23 8.23 8.28 8.28 9.02 9.02 9.19 9.19

Further known sources of error: the mesh of k-points or wave vectors.
